# A search for the easiest sulfiding for S1: CsNa5O3

Its self-consistent runs, the preliminary ones and those for corrections included. Energies and band edges depend on the cutoff and k-points, and different programs and functionals share no zero
| Program | Functional | Cutoff (eV) | Cell | Å³/atom | k-points | Energy (eV) | Pressure (GPa) | Largest force (eV/Å) |
| --- | --- | --- | --- | --- | --- | --- | --- | --- |
| VASP | r2scan+rvv10 (spin) | 500 | Cs2O1 | 33.024 | 8 | −61.83987 |  | 0.0412 |
| VASP | r2scan+rvv10 | 600 | Cs2O1 | 32.076 | 8 | −61.83168 | 0.018 | 0.0028 |
| VASP | r2scan+rvv10 | 600 | Cs2O1 | 32.076 | 28 | −61.84299 | −0.006 | 0.0063 |
| VASP | r2scan+rvv10 (spin) | 500 | Na2O1 | 13.767 | 10 | −16.54426 |  | 0.0000 |
| VASP | r2scan+rvv10 | 600 | Na2O1 | 13.576 | 8 | −16.54384 | −0.017 | 0.0000 |
| VASP | r2scan+rvv10 | 600 | Na2O1 | 13.576 | 29 | −16.54560 | 0.182 | 0.0000 |
| VASP | r2scan+rvv10 | 600 | S1H2 | 650.000 | 1 | −14.82476 | −0.001 | 0.0001 |
| VASP | r2scan+rvv10 | 600 | S1H2 | 650.000 | 1 | −14.82476 | −0.001 | 0.0002 |
| VASP | r2scan+rvv10 | 600 | O1H2 | 650.000 | 1 | −15.06425 | −0.002 | 0.0013 |
| VASP | r2scan+rvv10 | 600 | O1H2 | 650.000 | 1 | −15.06427 | −0.002 | 0.0012 |
| VASP | r2scan+rvv10 (spin) | 500 | Cs8S4 | 40.721 | 6 | −256.58176 |  | 0.0340 |
| VASP | r2scan+rvv10 | 600 | Cs8S4 | 39.059 | 6 | −256.61967 | −0.000 | 0.0075 |
| VASP | r2scan+rvv10 | 600 | Cs8S4 | 39.059 | 16 | −256.62261 | −0.002 | 0.0079 |
